# More states and competing phases in DFT: NaLi6Cr8CuO28

DFT here is VASP in r²SCAN+rVV10.

S51, as DFT relaxed it:
P1; a 7.337, b 8.268, c 10.081, α 113.7, β 91.3, γ 90.4
Na 0.721 0.057 0.995
Li 0.438 0.161 0.479
Li 0.294 0.935 0.015
Li 0.192 0.566 0.982
Li 0.939 0.672 0.484
Li 0.813 0.441 0.020
Li 0.558 0.839 0.530
Cr 0.906 0.094 0.704
Cr 0.346 0.137 0.794
Cr 0.593 0.419 0.300
Cr 0.159 0.373 0.207
Cr 0.407 0.592 0.710
Cr 0.859 0.620 0.786
Cr 0.078 0.918 0.289
Cr 0.648 0.868 0.214
Cu 0.063 0.325 0.511
O 0.378 0.467 0.250
O 0.126 0.047 0.745
O 0.574 0.286 0.379
O 0.167 0.164 0.116
O 0.916 0.204 0.603
O 0.336 0.345 0.886
O 0.311 0.401 0.613
O 0.952 0.520 0.878
O 0.186 0.103 0.389
O 0.532 0.940 0.113
O 0.712 0.330 0.156
O 0.053 0.416 0.358
O 0.804 0.205 0.853
O 0.458 0.092 0.647
O 0.860 0.978 0.248
O 0.630 0.556 0.755
O 0.059 0.797 0.378
O 0.679 0.660 0.128
O 0.408 0.712 0.619
O 0.884 0.827 0.876
O 0.804 0.905 0.618
O 0.437 0.042 0.890
O 0.689 0.602 0.408
O 0.057 0.465 0.113
O 0.179 0.813 0.138
O 0.544 0.910 0.364
O 0.297 0.690 0.858
O 0.959 0.563 0.630
Na has 5 O at 2.18–2.31 Å; Li has 5 O at 1.96–2.17 Å; Cr has 4 O at 1.59–1.77 Å; Cu has 5 O at 1.94–2.04 Å.

The relaxation of S51 on the coarser k-mesh, printed by the script:
step   energy/eV  volume/Å³  force/(eV/Å)  pressure/GPa  cycles
   1  -416.50845    579.612        1.3577        -2.385      39
   2  -416.54025    568.091        1.3441        -1.969      17
   3  -416.70012    560.065        0.7511         0.115      17
   4  -416.73765    566.152        0.2488         0.079      17
   5  -416.74154    560.896        0.4094         0.178      17
   6  -416.75139    560.098        0.1646         0.085      16
   7  -416.75604    561.278         0.188         0.023      16
   8  -416.75748    560.512        0.0472         0.224      17
   9  -416.75733    560.326         0.084         0.019      17
  10  -416.75736    559.862        0.0162         0.154      18

VASP's OSZICAR for S51, on the final 3×3×3 k-mesh:
       N       E                     dE             d eps       ncg     rms          rms(c)
DAV:   1    -0.418148192132E+03   -0.41815E+03   -0.80456E+00 10720   0.387E+01    0.107E+01
DAV:   2    -0.422089596083E+03   -0.39414E+01   -0.77078E+00  9832   0.727E+01    0.233E+01
DAV:   3    -0.417034244986E+03    0.50554E+01   -0.92916E+00  9168   0.584E+01    0.722E+00
DAV:   4    -0.416830111139E+03    0.20413E+00   -0.68580E-01 10376   0.916E+00    0.361E+00
DAV:   5    -0.416763625353E+03    0.66486E-01   -0.18788E-01 11152   0.591E+00    0.134E+00
DAV:   6    -0.416758288078E+03    0.53373E-02   -0.76641E-02 11192   0.400E+00    0.842E-01
DAV:   7    -0.416759831981E+03   -0.15439E-02   -0.22083E-02 11288   0.195E+00    0.526E-01
DAV:   8    -0.416759091059E+03    0.74092E-03   -0.11880E-02  9752   0.176E+00    0.462E-01
DAV:   9    -0.416758294724E+03    0.79633E-03   -0.20915E-03  9800   0.721E-01    0.182E-01
DAV:  10    -0.416758568945E+03   -0.27422E-03   -0.16859E-03 10984   0.506E-01    0.113E-01
DAV:  11    -0.416758629935E+03   -0.60990E-04   -0.46558E-04 10032   0.361E-01    0.795E-02
DAV:  12    -0.416758593168E+03    0.36767E-04   -0.35412E-05  5360   0.150E-01    0.508E-02
DAV:  13    -0.416758578409E+03    0.14759E-04   -0.10960E-04  6528   0.131E-01    0.203E-02
DAV:  14    -0.416758590031E+03   -0.11622E-04   -0.70145E-05  5488   0.781E-02
   1 F= -.41675859E+03 E0= -.41675859E+03  d E =-.395408E-25

S48, as DFT relaxed it:
P1; a 7.337, b 8.268, c 10.081, α 113.7, β 91.3, γ 90.4
Na 0.721 0.057 0.995
Li 0.438 0.161 0.479
Li 0.294 0.935 0.015
Li 0.192 0.566 0.982
Li 0.939 0.672 0.484
Li 0.813 0.441 0.020
Li 0.558 0.839 0.530
Cr 0.906 0.094 0.704
Cr 0.346 0.137 0.794
Cr 0.593 0.419 0.300
Cr 0.159 0.373 0.207
Cr 0.407 0.592 0.710
Cr 0.859 0.620 0.786
Cr 0.078 0.918 0.289
Cr 0.648 0.868 0.214
Cu 0.063 0.325 0.511
O 0.378 0.467 0.250
O 0.126 0.047 0.745
O 0.574 0.286 0.379
O 0.167 0.164 0.116
O 0.916 0.204 0.603
O 0.336 0.345 0.886
O 0.311 0.401 0.613
O 0.952 0.520 0.878
O 0.186 0.103 0.389
O 0.532 0.940 0.113
O 0.712 0.330 0.156
O 0.053 0.416 0.358
O 0.804 0.205 0.853
O 0.458 0.092 0.647
O 0.860 0.978 0.248
O 0.630 0.556 0.755
O 0.059 0.797 0.378
O 0.679 0.660 0.128
O 0.408 0.712 0.619
O 0.884 0.827 0.876
O 0.804 0.905 0.618
O 0.437 0.042 0.890
O 0.689 0.602 0.408
O 0.057 0.465 0.113
O 0.179 0.813 0.138
O 0.544 0.910 0.364
O 0.297 0.690 0.858
O 0.959 0.563 0.630
Na has 5 O at 2.18–2.31 Å; Li has 5 O at 1.96–2.17 Å; Cr has 4 O at 1.59–1.77 Å; Cu has 5 O at 1.94–2.04 Å.

The relaxation of S48 on the coarser k-mesh, printed by the script:
step   energy/eV  volume/Å³  force/(eV/Å)  pressure/GPa  cycles
   1  -416.50845    579.612        1.3577        -2.385      39
   2  -416.54025    568.091        1.3441        -1.969      17
   3  -416.70009    560.086        0.7514         0.113      17
   4  -416.73768    566.125        0.2483         0.079      17
   5  -416.74138    560.864        0.4097          0.18      17
   6  -416.75148     560.11        0.1645         0.082      16
   7  -416.75598    561.267        0.1884         0.027      16
   8  -416.75742      560.5        0.0468         0.223      17
   9   -416.7573    560.351        0.0842         0.015      17
  10  -416.75735    559.862        0.0162         0.154      18

VASP's OSZICAR for S48, on the final 3×3×3 k-mesh:
       N       E                     dE             d eps       ncg     rms          rms(c)
DAV:   1    -0.417350023510E+03   -0.41735E+03   -0.73201E+00 10744   0.294E+01    0.801E+00
DAV:   2    -0.420153444347E+03   -0.28034E+01   -0.43856E+00 10616   0.506E+01    0.250E+01
DAV:   3    -0.417357679157E+03    0.27958E+01   -0.11547E+01  9848   0.367E+01    0.886E+00
DAV:   4    -0.416955905175E+03    0.40177E+00   -0.50420E-01 10384   0.130E+01    0.467E+00
DAV:   5    -0.416803088943E+03    0.15282E+00   -0.24721E-01 10576   0.778E+00    0.238E+00
DAV:   6    -0.416763537872E+03    0.39551E-01   -0.12461E-01 10952   0.482E+00    0.112E+00
DAV:   7    -0.416761859688E+03    0.16782E-02   -0.34700E-02 11088   0.241E+00    0.877E-01
DAV:   8    -0.416759310437E+03    0.25493E-02   -0.19126E-02 11184   0.177E+00    0.573E-01
DAV:   9    -0.416758728609E+03    0.58183E-03   -0.90566E-03 11264   0.160E+00    0.278E-01
DAV:  10    -0.416758750906E+03   -0.22297E-04   -0.27773E-03 10792   0.565E-01    0.168E-01
DAV:  11    -0.416758631543E+03    0.11936E-03   -0.73434E-04 10488   0.419E-01    0.111E-01
DAV:  12    -0.416758556746E+03    0.74797E-04   -0.41097E-04 10640   0.307E-01    0.483E-02
DAV:  13    -0.416758560859E+03   -0.41135E-05   -0.30634E-05  5040   0.110E-01
   1 F= -.41675856E+03 E0= -.41675856E+03  d E =-.576962E-25

S49, as DFT relaxed it:
P1; a 7.356, b 8.285, c 9.862, α 90.2, β 110.3, γ 90.5
Na 0.970 0.053 0.008
Li 0.953 0.419 0.518
Li 0.451 0.569 0.018
Li 0.442 0.918 0.519
Li 0.536 0.924 0.982
Li 0.050 0.072 0.478
Li 0.057 0.420 0.980
Cr 0.699 0.236 0.208
Cr 0.693 0.259 0.700
Cr 0.303 0.232 0.298
Cr 0.302 0.263 0.788
Cr 0.185 0.768 0.711
Cr 0.213 0.716 0.212
Cr 0.798 0.753 0.790
Cr 0.803 0.733 0.287
Cu 0.551 0.558 0.480
O 0.619 0.716 0.639
O 0.354 0.098 0.877
O 0.118 0.603 0.623
O 0.881 0.246 0.844
O 0.121 0.234 0.638
O 0.361 0.735 0.862
O 0.501 0.333 0.748
O 0.989 0.849 0.752
O 0.729 0.876 0.889
O 0.641 0.399 0.117
O 0.864 0.896 0.379
O 0.733 0.392 0.589
O 0.385 0.739 0.370
O 0.634 0.088 0.620
O 0.247 0.084 0.384
O 0.753 0.593 0.385
O 0.735 0.095 0.108
O 0.266 0.572 0.123
O 0.617 0.762 0.142
O 0.890 0.264 0.351
O 0.996 0.665 0.236
O 0.510 0.173 0.265
O 0.352 0.395 0.398
O 0.248 0.898 0.614
O 0.252 0.400 0.886
O 0.193 0.878 0.122
O 0.131 0.266 0.147
O 0.875 0.590 0.876
Na has 5 O at 2.19–2.30 Å; Li has 5 O at 1.97–2.21 Å; Cr has 4 O at 1.59–1.76 Å; Cu has 5 O at 1.95–2.03 Å.

The relaxation of S49 on the coarser k-mesh, printed by the script:
step   energy/eV  volume/Å³  force/(eV/Å)  pressure/GPa  cycles
   1  -416.57255    578.988        1.0019         -2.68      18
   2  -416.60086    567.481        1.0063        -1.992      17
   3  -416.73233    563.268        0.3029        -0.211      15
   4  -416.75064    566.335        0.1948         0.128      15
   5   -416.7619    563.762        0.0956         0.107      15
   6  -416.76341     563.28         0.145        -0.199      16
   7  -416.76685    563.483        0.0464        -0.062      16
   8  -416.76711    563.842        0.0488             0      17
   9  -416.76834    563.587        0.0189        -0.031      18

VASP's OSZICAR for S49, on the final 4×3×3 k-mesh:
       N       E                     dE             d eps       ncg     rms          rms(c)
DAV:   1    -0.418739957460E+03   -0.41874E+03   -0.85486E+00 14368   0.439E+01    0.139E+01
DAV:   2    -0.434008523920E+03   -0.15269E+02   -0.15821E+01 12680   0.872E+01    0.764E+01
DAV:   3    -0.419695189338E+03    0.14313E+02   -0.29046E+01 14336   0.476E+01    0.155E+01
DAV:   4    -0.417611019991E+03    0.20842E+01   -0.23146E+00 14016   0.322E+01    0.674E+00
DAV:   5    -0.417295599508E+03    0.31542E+00   -0.72085E-01 14896   0.102E+01    0.516E+00
DAV:   6    -0.417150542232E+03    0.14506E+00   -0.24018E-01 14592   0.702E+00    0.423E+00
DAV:   7    -0.417032957244E+03    0.11758E+00   -0.31519E-02 14720   0.316E+00    0.365E+00
DAV:   8    -0.416891338077E+03    0.14162E+00   -0.52596E-02 14160   0.309E+00    0.267E+00
DAV:   9    -0.416830587291E+03    0.60751E-01   -0.62055E-02 14696   0.207E+00    0.194E+00
DAV:  10    -0.416813940119E+03    0.16647E-01   -0.23510E-02 15104   0.136E+00    0.166E+00
DAV:  11    -0.416781946060E+03    0.31994E-01   -0.98587E-03 15080   0.171E+00    0.101E+00
DAV:  12    -0.416767184161E+03    0.14762E-01   -0.36346E-02 15256   0.218E+00    0.287E-01
DAV:  13    -0.416768824606E+03   -0.16404E-02   -0.20490E-02 14640   0.107E+00    0.261E-01
DAV:  14    -0.416768935519E+03   -0.11091E-03   -0.15478E-03 14592   0.383E-01    0.206E-01
DAV:  15    -0.416768964979E+03   -0.29460E-04   -0.11446E-03 14712   0.324E-01    0.995E-02
DAV:  16    -0.416768990403E+03   -0.25424E-04   -0.33708E-04 14072   0.225E-01    0.525E-02
DAV:  17    -0.416768984141E+03    0.62619E-05   -0.31221E-05  7216   0.105E-01
   1 F= -.41676898E+03 E0= -.41676898E+03  d E =-.177390E-19

S62, as DFT relaxed it:
P1; a 6.615, b 7.758, c 11.081, α 72.8, β 89.9, γ 81.5
Na 0.428 0.774 0.110
Li 0.110 0.662 0.930
Li 0.876 0.866 0.460
Li 0.883 0.342 0.064
Li 0.614 0.176 0.916
Li 0.368 0.453 0.403
Li 0.120 0.143 0.540
Cr 0.131 0.498 0.656
Cr 0.365 0.901 0.376
Cr 0.608 0.682 0.849
Cr 0.906 0.886 0.153
Cr 0.629 0.097 0.626
Cr 0.863 0.507 0.341
Cr 0.103 0.120 0.844
Cr 0.393 0.307 0.145
Cu 0.631 0.543 0.592
O 0.915 0.616 0.583
O 0.563 0.829 0.475
O 0.599 0.543 0.766
O 0.966 0.067 0.174
O 0.835 0.061 0.552
O 0.674 0.465 0.437
O 0.696 0.932 0.067
O 0.817 0.622 0.937
O 0.591 0.901 0.742
O 0.871 0.744 0.308
O 0.921 0.210 0.914
O 0.581 0.306 0.052
O 0.162 0.542 0.785
O 0.335 0.742 0.316
O 0.431 0.172 0.528
O 0.077 0.387 0.409
O 0.052 0.933 0.827
O 0.412 0.446 0.225
O 0.327 0.539 0.568
O 0.161 0.949 0.448
O 0.180 0.370 0.064
O 0.322 0.091 0.916
O 0.113 0.264 0.687
O 0.412 0.087 0.252
O 0.411 0.681 0.935
O 0.083 0.783 0.088
O 0.653 0.247 0.698
O 0.818 0.467 0.212
Na has 5 O at 2.27–2.51 Å; Li has 5 or 6 O at 1.99–2.34 Å; Cr has 4 O at 1.58–1.78 Å; Cu has 6 O at 1.94–2.23 Å.

The relaxation of S62 on the coarser k-mesh, printed by the script:
step   energy/eV  volume/Å³  force/(eV/Å)  pressure/GPa  cycles
   1  -416.52286    546.944        0.6374        -2.785      35
   2  -416.55999    536.071        0.6231        -2.039      17
   3  -416.65134     534.17        0.3506        -0.943      16
   4  -416.65769    534.081         0.225         0.597      15
   5  -416.67722    535.379        0.1048         0.069      16
   6  -416.67056     534.35        0.4045        -0.592      17
   7  -416.68529     534.58        0.0929        -0.029      15
   8  -416.68549    533.844        0.2082        -0.262      16
   9  -416.69161    534.387        0.0728        -0.073      16
  10  -416.68553    534.526        0.4085        -0.292      14
  11  -416.69495    535.216           0.1        -0.168      16
  12  -416.69629    535.394         0.196        -0.138      15
  13  -416.69957     535.39        0.1125        -0.069      17
  14  -416.70201    535.803        0.0602        -0.119      16
  15  -416.70416    536.857        0.1114        -0.192      14
  16  -416.70252    536.556        0.3482         0.059      17
  17  -416.70595    536.598        0.1441             0      17
  18  -416.70726    536.506         0.072         0.037      17
  19  -416.70711    537.094        0.0611        -0.076      18
  20  -416.70793    537.169        0.0472        -0.093      17
  21  -416.70794    537.169        0.0466        -0.148      33
  22  -416.67857    526.493         0.043         0.806      17
  23  -416.70736    536.642        0.0272        -0.049      16

VASP's OSZICAR for S62, on the final 4×3×2 k-mesh:
       N       E                     dE             d eps       ncg     rms          rms(c)
DAV:   1    -0.523256124145E+03   -0.52326E+03   -0.19261E+02  9420   0.141E+02    0.856E+01
DAV:   2    -0.665118057680E+03   -0.14186E+03   -0.84022E+02 10590   0.374E+02    0.413E+02
DAV:   3    -0.631530572117E+03    0.33587E+02   -0.36455E+02 11550   0.841E+01    0.327E+02
DAV:   4    -0.639613654890E+03   -0.80831E+01   -0.46231E+02 11085   0.155E+02    0.216E+02
DAV:   5    -0.484236832154E+03    0.15538E+03   -0.44869E+02 10110   0.232E+02    0.644E+01
DAV:   6    -0.443590954817E+03    0.40646E+02   -0.16994E+02 10710   0.104E+02    0.412E+01
DAV:   7    -0.429548174241E+03    0.14043E+02   -0.25286E+01 10785   0.682E+01    0.315E+01
DAV:   8    -0.426227825801E+03    0.33203E+01   -0.60051E+00 11190   0.208E+01    0.264E+01
DAV:   9    -0.424280551777E+03    0.19473E+01   -0.17072E+00 11175   0.111E+01    0.244E+01
DAV:  10    -0.422344247972E+03    0.19363E+01   -0.93998E-01 11370   0.780E+00    0.212E+01
DAV:  11    -0.420756821701E+03    0.15874E+01   -0.70582E-01 11370   0.950E+00    0.182E+01
DAV:  12    -0.419042638844E+03    0.17142E+01   -0.91870E-01 10725   0.125E+01    0.142E+01
DAV:  13    -0.417927790422E+03    0.11148E+01   -0.99879E-01 11325   0.123E+01    0.110E+01
DAV:  14    -0.417624144508E+03    0.30365E+00   -0.53328E-01 11565   0.574E+00    0.982E+00
DAV:  15    -0.417271361672E+03    0.35278E+00   -0.14362E-01 11520   0.538E+00    0.777E+00
DAV:  16    -0.416712389407E+03    0.55897E+00   -0.79786E-01 10635   0.129E+01    0.269E+00
DAV:  17    -0.416741732176E+03   -0.29343E-01   -0.47280E-01 11130   0.258E+00    0.219E+00
DAV:  18    -0.416783351571E+03   -0.41619E-01   -0.14000E-01 11130   0.294E+00    0.305E+00
DAV:  19    -0.416782346862E+03    0.10047E-02   -0.64133E-01 10545   0.611E+00    0.284E+00
DAV:  20    -0.416718653009E+03    0.63694E-01   -0.35030E-01 11010   0.409E+00    0.143E+00
DAV:  21    -0.416713595152E+03    0.50579E-02   -0.37436E-02 11400   0.160E+00    0.910E-01
DAV:  22    -0.416712202755E+03    0.13924E-02   -0.76014E-03 11220   0.881E-01    0.732E-01
DAV:  23    -0.416712999008E+03   -0.79625E-03   -0.24550E-03 11355   0.371E-01    0.701E-01
DAV:  24    -0.416710547900E+03    0.24511E-02   -0.18065E-03 11205   0.507E-01    0.538E-01
DAV:  25    -0.416710197741E+03    0.35016E-03   -0.85747E-04 11340   0.285E-01    0.493E-01
DAV:  26    -0.416709360981E+03    0.83676E-03   -0.53886E-04 10485   0.173E-01    0.380E-01
DAV:  27    -0.416708223320E+03    0.11377E-02   -0.28236E-03  9765   0.384E-01    0.192E-01
DAV:  28    -0.416708246699E+03   -0.23379E-04   -0.56245E-04 10515   0.145E-01    0.167E-01
DAV:  29    -0.416708310661E+03   -0.63962E-04   -0.17691E-04  6480   0.995E-02    0.177E-01
DAV:  30    -0.416708069720E+03    0.24094E-03   -0.36946E-04 10080   0.173E-01    0.784E-02
DAV:  31    -0.416708033339E+03    0.36381E-04   -0.30929E-04  9975   0.109E-01    0.243E-02
DAV:  32    -0.416708026796E+03    0.65428E-05   -0.23418E-05  4275   0.597E-02
   1 F= -.41670803E+03 E0= -.41670803E+03  d E =-.741704E-19

S161, as DFT relaxed it:
P1; a 6.618, b 7.771, c 11.076, α 72.7, β 89.8, γ 81.4
Na 0.076 0.719 0.891
Li 0.391 0.836 0.068
Li 0.381 0.354 0.460
Li 0.130 0.044 0.596
Li 0.889 0.317 0.086
Li 0.617 0.159 0.934
Li 0.625 0.632 0.538
Cr 0.135 0.595 0.622
Cr 0.369 0.000 0.342
Cr 0.108 0.189 0.853
Cr 0.398 0.378 0.155
Cr 0.637 0.990 0.657
Cr 0.873 0.402 0.373
Cr 0.596 0.611 0.845
Cr 0.893 0.817 0.150
Cu 0.869 0.956 0.405
O 0.938 0.668 0.524
O 0.586 0.882 0.415
O 0.088 0.049 0.775
O 0.448 0.565 0.172
O 0.339 0.550 0.550
O 0.173 0.959 0.431
O 0.685 0.874 0.063
O 0.805 0.565 0.931
O 0.089 0.409 0.746
O 0.388 0.233 0.312
O 0.920 0.192 0.948
O 0.580 0.288 0.085
O 0.164 0.754 0.684
O 0.338 0.957 0.213
O 0.423 0.109 0.590
O 0.069 0.325 0.472
O 0.534 0.431 0.824
O 0.901 0.958 0.231
O 0.825 0.033 0.561
O 0.666 0.436 0.447
O 0.179 0.407 0.083
O 0.321 0.127 0.934
O 0.630 0.754 0.691
O 0.912 0.599 0.259
O 0.419 0.714 0.911
O 0.090 0.817 0.064
O 0.682 0.032 0.786
O 0.850 0.255 0.299
Na has 6 O at 2.26–2.71 Å; Li has 5 or 6 O at 1.99–2.29 Å; Cr has 4 O at 1.58–1.78 Å; Cu has 6 O at 1.93–2.25 Å.

The relaxation of S161 on the coarser k-mesh, printed by the script:
step   energy/eV  volume/Å³  force/(eV/Å)  pressure/GPa  cycles
   1  -416.52642    547.209          0.63        -2.843      49
   2  -416.55623     536.33        0.6202         -2.01      17
   3  -416.65556    535.435        0.3109        -1.048      16
   4  -416.67321     535.87        0.1955         0.328      15
   5  -416.69064    535.207        0.1683         0.083      16
   6  -416.67646    535.123        0.2881         -0.23      16
   7  -416.69813     535.42        0.0615        -0.167      15
   8  -416.70205     535.93        0.0901        -0.217      16
   9  -416.70311    536.571        0.1151        -0.022      15
  10  -416.70654     536.34        0.0573        -0.036      15
  11  -416.70693    536.882         0.049        -0.021      17
  12  -416.70751    537.416        0.0366        -0.114      16

VASP's OSZICAR for S161, on the final 4×3×2 k-mesh:
       N       E                     dE             d eps       ncg     rms          rms(c)
DAV:   1    -0.537833903271E+03   -0.53783E+03   -0.14673E+02  8992   0.161E+02    0.864E+01
DAV:   2    -0.660927641229E+03   -0.12309E+03   -0.53956E+02 10912   0.371E+02    0.413E+02
DAV:   3    -0.625573522429E+03    0.35354E+02   -0.27095E+02 11200   0.801E+01    0.335E+02
DAV:   4    -0.610920709113E+03    0.14653E+02   -0.31308E+02 10904   0.139E+02    0.190E+02
DAV:   5    -0.478038981008E+03    0.13288E+03   -0.19430E+02 10264   0.235E+02    0.600E+01
DAV:   6    -0.435000087951E+03    0.43039E+02   -0.14707E+02 10528   0.106E+02    0.406E+01
DAV:   7    -0.426005341769E+03    0.89947E+01   -0.18698E+01 10880   0.482E+01    0.327E+01
DAV:   8    -0.424074246726E+03    0.19311E+01   -0.46512E+00 11120   0.208E+01    0.312E+01
DAV:   9    -0.422763471105E+03    0.13108E+01   -0.11681E+00 10984   0.124E+01    0.276E+01
DAV:  10    -0.421838433972E+03    0.92504E+00   -0.42794E-01 11088   0.630E+00    0.242E+01
DAV:  11    -0.419867458796E+03    0.19710E+01   -0.92339E-01 11424   0.110E+01    0.171E+01
DAV:  12    -0.418237710346E+03    0.16297E+01   -0.16374E+00 10632   0.179E+01    0.115E+01
DAV:  13    -0.418071142121E+03    0.16657E+00   -0.11522E+00 11200   0.683E+00    0.107E+01
DAV:  14    -0.418068236058E+03    0.29061E-02   -0.14944E-01 10000   0.283E+00    0.994E+00
DAV:  15    -0.417275223893E+03    0.79301E+00   -0.38188E-01  9152   0.113E+01    0.767E+00
DAV:  16    -0.417033147307E+03    0.24208E+00   -0.41522E-01 11056   0.464E+00    0.700E+00
DAV:  17    -0.416919072732E+03    0.11407E+00   -0.10660E-01 11184   0.354E+00    0.650E+00
DAV:  18    -0.416871471807E+03    0.47601E-01   -0.56328E-02 11280   0.246E+00    0.550E+00
DAV:  19    -0.416745087321E+03    0.12638E+00   -0.71020E-02 10784   0.368E+00    0.383E+00
DAV:  20    -0.416717719202E+03    0.27368E-01   -0.68088E-02 11264   0.227E+00    0.200E+00
DAV:  21    -0.416715920417E+03    0.17988E-02   -0.25476E-02 11312   0.126E+00    0.135E+00
DAV:  22    -0.416715585412E+03    0.33500E-03   -0.33553E-03 11520   0.640E-01    0.867E-01
DAV:  23    -0.416712738366E+03    0.28470E-02   -0.22822E-03 10880   0.400E-01    0.722E-01
DAV:  24    -0.416709921681E+03    0.28167E-02   -0.16356E-03 10824   0.497E-01    0.592E-01
DAV:  25    -0.416709369081E+03    0.55260E-03   -0.18036E-03 11016   0.349E-01    0.498E-01
DAV:  26    -0.416708606029E+03    0.76305E-03   -0.87486E-04 10648   0.309E-01    0.419E-01
DAV:  27    -0.416708082071E+03    0.52396E-03   -0.68723E-04 10760   0.197E-01    0.354E-01
DAV:  28    -0.416707852806E+03    0.22927E-03   -0.83905E-04  9624   0.218E-01    0.269E-01
DAV:  29    -0.416707694876E+03    0.15793E-03   -0.62565E-04 10064   0.202E-01    0.143E-01
DAV:  30    -0.416707730712E+03   -0.35836E-04   -0.26203E-04  6984   0.152E-01    0.960E-02
DAV:  31    -0.416707681543E+03    0.49169E-04   -0.33477E-04  8952   0.145E-01    0.238E-02
DAV:  32    -0.416707676863E+03    0.46804E-05   -0.81454E-05  7200   0.103E-01
   1 F= -.41670768E+03 E0= -.41670768E+03  d E =-.187223E-12

S32, as DFT relaxed it:
P1; a 7.816, b 8.323, c 10.028, α 78.8, β 76.5, γ 62.4
Na 0.905 0.279 0.625
Li 0.371 0.996 0.602
Li 0.043 0.680 0.385
Li 0.717 0.070 0.368
Li 0.405 0.736 0.161
Li 0.541 0.180 0.889
Li 0.198 0.569 0.870
Cr 0.411 0.372 0.582
Cr 0.821 0.885 0.677
Cr 0.122 0.132 0.326
Cr 0.666 0.601 0.416
Cr 0.909 0.862 0.083
Cr 0.350 0.381 0.170
Cr 0.568 0.671 0.829
Cr 0.136 0.116 0.931
Cu 0.828 0.515 0.085
O 0.600 0.440 0.527
O 0.487 0.172 0.532
O 0.170 0.116 0.477
O 0.144 0.121 0.768
O 0.982 0.655 0.041
O 0.985 0.724 0.755
O 0.770 0.080 0.723
O 0.254 0.942 0.261
O 0.894 0.188 0.335
O 0.097 0.927 0.022
O 0.889 0.880 0.512
O 0.604 0.854 0.724
O 0.888 0.537 0.434
O 0.528 0.798 0.467
O 0.857 0.864 0.250
O 0.723 0.001 0.015
O 0.586 0.668 0.989
O 0.652 0.596 0.255
O 0.225 0.516 0.516
O 0.536 0.240 0.238
O 0.269 0.581 0.222
O 0.730 0.484 0.773
O 0.355 0.706 0.811
O 0.358 0.365 0.749
O 0.407 0.391 0.004
O 0.166 0.307 0.218
O 0.344 0.083 0.959
O 0.963 0.303 0.993
Na has 6 O at 2.20–2.56 Å; Li has 4 or 5 O at 1.89–2.17 Å; Cr has 4 O at 1.59–1.77 Å; Cu has 4 O at 1.88–2.07 Å.

The relaxation of S32 on the coarser k-mesh, printed by the script:
step   energy/eV  volume/Å³  force/(eV/Å)  pressure/GPa  cycles
   1  -416.21457    567.253        0.5682        -2.756      36
   2  -416.24073    555.975        0.5591         -2.05      16
   3  -416.34886    554.185        0.3014        -0.541      15
   4  -416.33324    556.924        0.3157         0.603      16
   5   -416.3734    558.478        0.1218        -0.116      15
   6  -416.37895    557.809        0.1094        -0.261      15
   7  -416.38376    558.096        0.0608         -0.15      16
   8    -416.387    558.798        0.0494        -0.051      16
   9  -416.39238    559.453        0.1005         -0.01      16
  10  -416.39863    560.118        0.1679        -0.147      15
  11  -416.39803    558.222        0.2013         0.091      16
  12  -416.40034    559.016        0.1322        -0.219      15
  13  -416.40061    558.651        0.0902        -0.015      16
  14  -416.40346    559.165        0.0758         0.012      16
  15  -416.40295    559.442        0.1934         -0.22      16
  16  -416.40483    559.357          0.04        -0.043      16
  17  -416.40492    559.783        0.1147         -0.16      16
  18  -416.40522    559.582        0.0438        -0.096      18
  19  -416.40537    559.674        0.0405        -0.117      18
  20  -416.40573    559.457        0.0207        -0.064      19

VASP's OSZICAR for S32, on the final 4×3×3 k-mesh:
       N       E                     dE             d eps       ncg     rms          rms(c)
DAV:   1    -0.538252316857E+03   -0.53825E+03   -0.10651E+02 12256   0.164E+02    0.857E+01
DAV:   2    -0.661029370449E+03   -0.12278E+03   -0.40652E+02 14000   0.352E+02    0.439E+02
DAV:   3    -0.624724390609E+03    0.36305E+02   -0.29871E+02 14952   0.905E+01    0.317E+02
DAV:   4    -0.597021301304E+03    0.27703E+02   -0.31842E+02 14416   0.155E+02    0.161E+02
DAV:   5    -0.469816364182E+03    0.12720E+03   -0.15778E+02 13824   0.202E+02    0.587E+01
DAV:   6    -0.438846553383E+03    0.30970E+02   -0.14656E+02 14592   0.801E+01    0.327E+01
DAV:   7    -0.428008387676E+03    0.10838E+02   -0.12850E+01 14856   0.498E+01    0.245E+01
DAV:   8    -0.425120227729E+03    0.28882E+01   -0.37759E+00 15192   0.178E+01    0.233E+01
DAV:   9    -0.423475054178E+03    0.16452E+01   -0.93776E-01 14608   0.108E+01    0.224E+01
DAV:  10    -0.421508426525E+03    0.19666E+01   -0.77683E-01 15288   0.910E+00    0.195E+01
DAV:  11    -0.419512858474E+03    0.19956E+01   -0.11122E+00 15376   0.115E+01    0.164E+01
DAV:  12    -0.418010699502E+03    0.15022E+01   -0.11568E+00 14576   0.152E+01    0.135E+01
DAV:  13    -0.417602867149E+03    0.40783E+00   -0.98494E-01 15160   0.791E+00    0.123E+01
DAV:  14    -0.417592341244E+03    0.10526E-01   -0.41263E-01 13672   0.538E+00    0.973E+00
DAV:  15    -0.416851789036E+03    0.74055E+00   -0.30903E-01 13232   0.115E+01    0.719E+00
DAV:  16    -0.416491142584E+03    0.36065E+00   -0.83931E-01 14768   0.932E+00    0.439E+00
DAV:  17    -0.416554995844E+03   -0.63853E-01   -0.27036E-01 14200   0.433E+00    0.470E+00
DAV:  18    -0.416472601435E+03    0.82394E-01   -0.97350E-02 14720   0.350E+00    0.371E+00
DAV:  19    -0.416443681844E+03    0.28920E-01   -0.46582E-02 15200   0.173E+00    0.279E+00
DAV:  20    -0.416426488033E+03    0.17194E-01   -0.53032E-02 15040   0.216E+00    0.165E+00
DAV:  21    -0.416424894874E+03    0.15932E-02   -0.16960E-02 15160   0.116E+00    0.106E+00
DAV:  22    -0.416418147000E+03    0.67479E-02   -0.17853E-02 14848   0.113E+00    0.699E-01
DAV:  23    -0.416418449841E+03   -0.30284E-03   -0.93910E-03 14312   0.814E-01    0.809E-01
DAV:  24    -0.416413429867E+03    0.50200E-02   -0.37698E-03 14704   0.630E-01    0.621E-01
DAV:  25    -0.416410334237E+03    0.30956E-02   -0.39989E-03 15104   0.539E-01    0.467E-01
DAV:  26    -0.416409509809E+03    0.82443E-03   -0.18298E-03 15112   0.372E-01    0.375E-01
DAV:  27    -0.416408073835E+03    0.14360E-02   -0.13110E-03 14000   0.378E-01    0.193E-01
DAV:  28    -0.416407445538E+03    0.62830E-03   -0.25519E-03 13720   0.462E-01    0.956E-02
DAV:  29    -0.416407501142E+03   -0.55604E-04   -0.15779E-03 14648   0.273E-01    0.821E-02
DAV:  30    -0.416407467877E+03    0.33265E-04   -0.23031E-04 13368   0.140E-01    0.515E-02
DAV:  31    -0.416407500079E+03   -0.32203E-04   -0.61017E-05  8040   0.808E-02    0.657E-02
DAV:  32    -0.416407476994E+03    0.23086E-04   -0.12813E-05  5056   0.678E-02    0.570E-02
DAV:  33    -0.416407419918E+03    0.57076E-04   -0.10598E-04  5744   0.118E-01    0.176E-02
DAV:  34    -0.416407425053E+03   -0.51349E-05   -0.40597E-05  6544   0.534E-02
   1 F= -.41640743E+03 E0= -.41640743E+03  d E =-.704938E-21

S168, as DFT relaxed it:
P1; a 7.602, b 7.920, c 9.268, α 85.5, β 68.4, γ 74.5
Na 0.568 0.175 0.517
Li 0.787 0.793 0.584
Li 0.932 0.335 0.970
Li 0.715 0.706 0.917
Li 0.060 0.670 0.024
Li 0.287 0.300 0.080
Li 0.203 0.200 0.419
Cr 0.499 0.497 0.765
Cr 0.002 0.998 0.742
Cr 0.160 0.520 0.656
Cr 0.337 0.972 0.846
Cr 0.010 0.992 0.254
Cr 0.493 0.513 0.241
Cr 0.666 0.024 0.151
Cr 0.833 0.484 0.345
Cu 0.442 0.827 0.482
O 0.482 0.941 0.660
O 0.595 0.298 0.713
O 0.644 0.508 0.064
O 0.364 0.599 0.644
O 0.442 0.864 0.955
O 0.726 0.686 0.415
O 0.665 0.599 0.743
O 0.919 0.196 0.802
O 0.870 0.987 0.433
O 0.761 0.824 0.086
O 0.058 0.638 0.547
O 0.138 0.887 0.858
O 0.011 0.538 0.837
O 0.831 0.904 0.759
O 0.984 0.470 0.164
O 0.104 0.799 0.182
O 0.166 0.981 0.564
O 0.862 0.108 0.148
O 0.931 0.366 0.456
O 0.248 0.176 0.902
O 0.173 0.096 0.236
O 0.405 0.709 0.318
O 0.343 0.511 0.941
O 0.241 0.320 0.592
O 0.563 0.141 0.043
O 0.637 0.402 0.351
O 0.512 0.035 0.331
O 0.328 0.411 0.263
Na has 6 O at 2.22–2.35 Å; Li has 6 O at 2.02–2.37 Å; Cr has 4 O at 1.58–1.80 Å; Cu has 6 O at 1.99–2.32 Å.

The relaxation of S168 on the coarser k-mesh, printed by the script:
step   energy/eV  volume/Å³  force/(eV/Å)  pressure/GPa  cycles
   1  -416.40191    509.547        0.6405        -3.079      27
   2  -416.43176     499.42        0.6208        -2.256      16
   3  -416.48615    499.004        0.4714        -0.236      17
   4  -416.49514    499.261        0.2959         1.021      15
   5  -416.51317     501.33        0.3341          0.31      15
   6  -416.52727    500.898        0.1794        -0.745      15
   7  -416.54053    499.834        0.0267        -0.048      15

VASP's OSZICAR for S168, on the final 4×3×3 k-mesh:
       N       E                     dE             d eps       ncg     rms          rms(c)
DAV:   1    -0.416788639623E+03   -0.41679E+03   -0.74957E+00 14064   0.245E+01    0.706E+00
DAV:   2    -0.418575592359E+03   -0.17870E+01   -0.42150E+00 13896   0.354E+01    0.214E+01
DAV:   3    -0.416790729643E+03    0.17849E+01   -0.65609E+00 14064   0.240E+01    0.575E+00
DAV:   4    -0.416659763117E+03    0.13097E+00   -0.32897E-01 15008   0.106E+01    0.359E+00
DAV:   5    -0.416588596353E+03    0.71167E-01   -0.91856E-02 14272   0.591E+00    0.223E+00
DAV:   6    -0.416555825064E+03    0.32771E-01   -0.44796E-02 14984   0.339E+00    0.118E+00
DAV:   7    -0.416544726288E+03    0.11099E-01   -0.10183E-02 15072   0.146E+00    0.854E-01
DAV:   8    -0.416538824847E+03    0.59014E-02   -0.13824E-02 15056   0.142E+00    0.449E-01
DAV:   9    -0.416542116986E+03   -0.32921E-02   -0.15381E-02 15280   0.170E+00    0.499E-01
DAV:  10    -0.416541841520E+03    0.27547E-03   -0.39840E-03 15016   0.879E-01    0.377E-01
DAV:  11    -0.416540020647E+03    0.18209E-02   -0.16538E-03 14560   0.658E-01    0.144E-01
DAV:  12    -0.416540002355E+03    0.18293E-04   -0.17105E-03 14440   0.372E-01    0.802E-02
DAV:  13    -0.416540002906E+03   -0.55146E-06   -0.32535E-04 11664   0.250E-01    0.341E-02
DAV:  14    -0.416540026162E+03   -0.23256E-04   -0.35122E-05  6728   0.137E-01    0.383E-02
DAV:  15    -0.416540041765E+03   -0.15602E-04   -0.88011E-05  7576   0.813E-02    0.316E-02
DAV:  16    -0.416540038947E+03    0.28178E-05   -0.20467E-05  5008   0.837E-02
   1 F= -.41654004E+03 E0= -.41654004E+03  d E =-.394101E-11

S201, as DFT relaxed it:
P1; a 6.641, b 8.690, c 9.397, α 95.4, β 101.8, γ 106.8
Na 0.355 0.111 0.198
Li 0.205 0.130 0.498
Li 0.784 0.878 0.506
Li 0.163 0.399 0.300
Li 0.712 0.622 0.992
Li 0.288 0.374 0.002
Li 0.838 0.613 0.696
Cr 0.260 0.760 0.502
Cr 0.187 0.001 0.819
Cr 0.805 0.993 0.178
Cr 0.746 0.247 0.512
Cr 0.760 0.253 0.992
Cr 0.690 0.506 0.322
Cr 0.315 0.501 0.679
Cr 0.232 0.734 0.999
Cu 0.656 0.882 0.808
O 0.511 0.865 0.592
O 0.257 0.642 0.360
O 0.161 0.630 0.625
O 0.301 0.103 0.711
O 0.108 0.873 0.464
O 0.307 0.385 0.531
O 0.049 0.108 0.266
O 0.938 0.884 0.736
O 0.705 0.626 0.469
O 0.895 0.131 0.541
O 0.683 0.891 0.284
O 0.833 0.369 0.379
O 0.769 0.370 0.656
O 0.494 0.142 0.445
O 0.010 0.357 0.071
O 0.739 0.123 0.850
O 0.663 0.127 0.117
O 0.805 0.605 0.212
O 0.607 0.366 0.958
O 0.791 0.878 0.024
O 0.562 0.627 0.764
O 0.440 0.398 0.240
O 0.189 0.122 0.961
O 0.389 0.623 0.032
O 0.205 0.395 0.787
O 0.338 0.871 0.881
O 0.231 0.839 0.146
O 0.985 0.629 0.914
Na has 6 O at 2.23–2.37 Å; Li has 6 O at 2.00–2.41 Å; Cr has 4 O at 1.58–1.80 Å; Cu has 6 O at 1.98–2.33 Å.

The relaxation of S201 on the coarser k-mesh, printed by the script:
step   energy/eV  volume/Å³  force/(eV/Å)  pressure/GPa  cycles
   1  -416.38391     509.28        0.6333        -3.094      32
   2  -416.40899    499.158        0.6148        -2.205      16
   3  -416.47944    499.046         0.425        -1.154      15
   4  -416.45486    500.944         0.388         1.214      17
   5  -416.51271    500.943        0.1777         0.036      15
   6  -416.47175    501.587        0.5054          0.33      15
   7   -416.5202    500.838        0.0712        -0.088      15
   8  -416.52092    501.124        0.0434        -0.109      16
   9  -416.52175    501.231        0.0178        -0.076      18

VASP's OSZICAR for S201, on the final 4×3×3 k-mesh:
       N       E                     dE             d eps       ncg     rms          rms(c)
DAV:   1    -0.417308734397E+03   -0.41731E+03   -0.66628E+00 14400   0.287E+01    0.930E+00
DAV:   2    -0.421409776121E+03   -0.41010E+01   -0.19539E+01 12712   0.550E+01    0.277E+01
DAV:   3    -0.417746007947E+03    0.36638E+01   -0.26748E+00 12392   0.328E+01    0.112E+01
DAV:   4    -0.416703680823E+03    0.10423E+01   -0.13346E+00 12344   0.222E+01    0.537E+00
DAV:   5    -0.416508319689E+03    0.19536E+00   -0.12447E+00 14648   0.127E+01    0.155E+00
DAV:   6    -0.416521920824E+03   -0.13601E-01   -0.14842E-01 15176   0.329E+00    0.126E+00
DAV:   7    -0.416521457879E+03    0.46295E-03   -0.24252E-02 14048   0.311E+00    0.841E-01
DAV:   8    -0.416519216575E+03    0.22413E-02   -0.15778E-02 14688   0.165E+00    0.388E-01
DAV:   9    -0.416519856406E+03   -0.63983E-03   -0.31303E-03 14616   0.895E-01    0.255E-01
DAV:  10    -0.416519583195E+03    0.27321E-03   -0.12040E-03 12800   0.782E-01    0.144E-01
DAV:  11    -0.416519687287E+03   -0.10409E-03   -0.35732E-04 13392   0.268E-01    0.598E-02
DAV:  12    -0.416519742780E+03   -0.55493E-04   -0.14939E-04 11952   0.193E-01    0.446E-02
DAV:  13    -0.416519761862E+03   -0.19082E-04   -0.23504E-05  6400   0.123E-01    0.177E-02
DAV:  14    -0.416519782338E+03   -0.20476E-04   -0.10862E-05  4864   0.563E-02    0.882E-03
DAV:  15    -0.416519793994E+03   -0.11656E-04   -0.84920E-06  4816   0.574E-02
   1 F= -.41651979E+03 E0= -.41651979E+03  d E =-.107367E-16

S229, as DFT relaxed it:
C2; a 13.408, b 8.215, c 10.048, α 90.0, β 105.8, γ 90.0
Na 2b 0.500 0.174 0.500
Li 4c 0.215 0.167 0.740
Li 4c 0.769 0.030 0.759
Li 2a 0.500 0.688 0.000
Li 2a 0.500 0.048 0.000
Cr 4c 0.721 0.863 0.452
Cr 4c 0.519 0.890 0.706
Cr 4c 0.507 0.401 0.800
Cr 4c 0.252 0.886 0.954
Cu 2b 0.500 0.563 0.500
O 4c 0.868 0.979 0.130
O 4c 0.515 0.396 0.369
O 4c 0.798 0.974 0.392
O 4c 0.791 0.187 0.617
O 4c 0.597 0.958 0.409
O 4c 0.761 0.841 0.618
O 4c 0.742 0.848 0.885
O 4c 0.600 0.032 0.699
O 4c 0.930 0.024 0.849
O 4c 0.497 0.223 0.857
O 4c 0.555 0.720 0.645
O 4c 0.507 0.860 0.860
O 4c 0.337 0.015 0.937
O 4c 0.234 0.219 0.118
Na has 6 O at 2.30–2.51 Å; Li has 4 or 6 O at 1.98–2.19 Å; Cr has 4 O at 1.59–1.78 Å; Cu has 4 O at 1.94–1.95 Å.

The relaxation of S229 on the coarser k-mesh, printed by the script:
step   energy/eV  volume/Å³  force/(eV/Å)  pressure/GPa  cycles
   1   -416.3201    543.905        0.5982        -2.875      43
   2  -416.34594    533.095        0.5868        -2.247      16
   3  -416.44111     529.84        0.4049        -1.055      15
   4  -416.44928    532.053        0.3281         0.836      15
   5  -416.47724     532.61        0.0227        -0.163      15

VASP's OSZICAR for S229, on the final 4×4×3 k-mesh:
       N       E                     dE             d eps       ncg     rms          rms(c)
DAV:   1    -0.418470399469E+03   -0.41847E+03   -0.74868E+00 13184   0.419E+01    0.140E+01
DAV:   2    -0.426651592473E+03   -0.81812E+01   -0.27997E+01 11880   0.102E+02    0.340E+01
DAV:   3    -0.417366272027E+03    0.92853E+01   -0.49117E+00 10968   0.599E+01    0.958E+00
DAV:   4    -0.416678328452E+03    0.68794E+00   -0.13578E+00 13136   0.169E+01    0.476E+00
DAV:   5    -0.416498397543E+03    0.17993E+00   -0.73554E-01 13496   0.127E+01    0.220E+00
DAV:   6    -0.416483908585E+03    0.14489E-01   -0.16979E-01 13440   0.531E+00    0.137E+00
DAV:   7    -0.416476497290E+03    0.74113E-02   -0.43017E-02 13664   0.313E+00    0.788E-01
DAV:   8    -0.416479437318E+03   -0.29400E-02   -0.22340E-02 13360   0.186E+00    0.637E-01
DAV:   9    -0.416478650359E+03    0.78696E-03   -0.73975E-03 13448   0.137E+00    0.291E-01
DAV:  10    -0.416478354149E+03    0.29621E-03   -0.27907E-03 12600   0.826E-01    0.155E-01
DAV:  11    -0.416478715751E+03   -0.36160E-03   -0.11695E-03 12920   0.262E-01    0.522E-02
DAV:  12    -0.416478747574E+03   -0.31823E-04   -0.94093E-05  9160   0.119E-01    0.329E-02
DAV:  13    -0.416478781955E+03   -0.34382E-04   -0.66755E-05  8088   0.884E-02    0.233E-02
DAV:  14    -0.416478805507E+03   -0.23552E-04   -0.17592E-05  4480   0.873E-02    0.150E-02
DAV:  15    -0.416478818429E+03   -0.12922E-04   -0.16817E-05  4632   0.641E-02
   1 F= -.41647882E+03 E0= -.41647882E+03  d E =-.766089E-65

LiCrO3, as DFT relaxed it:
P21/m; a 5.196, b 5.032, c 5.504, α 90.0, β 118.1, γ 90.0
Li 2e 0.427 0.750 0.355
Cr 2e 0.934 0.250 0.368
O 4f 0.773 0.000 0.499
O 2e 0.772 0.250 0.043
Li has 5 O at 1.93–2.02 Å; Cr has 5 O at 1.58–1.84 Å, not counting any longer bonds.

The relaxation of LiCrO3 on the coarser k-mesh, printed by the script:
step  energy/eV  volume/Å³  force/(eV/Å)  pressure/GPa  cycles
   1  -96.96682     132.29        0.6218        -1.446      22
   2  -96.96676    129.658        0.6348         -0.62      11
   3  -97.02052    131.323        0.3778        -0.807      13
   4  -97.07325    130.344        0.2456        -0.558      14
   5  -97.12966    129.113        0.4268        -0.222      14
   6  -97.16841    127.674        0.4992         0.441      13
   7  -97.18906    127.092        0.4143         1.113      13
   8  -97.20082    127.671        0.4624         0.457      14
   9  -97.20806    127.297        0.2195         0.052      14
  10  -97.21259    126.666        0.0922         0.237      12
  11  -97.21447    126.941        0.0584        -0.102      11
  12  -97.21473    126.976        0.0275        -0.125      14
  13  -97.21482    126.911        0.0107        -0.082      14

VASP's OSZICAR for LiCrO3, on the final 5×5×5 k-mesh:
       N       E                     dE             d eps       ncg     rms          rms(c)
DAV:   1     0.149687642089E+04    0.14969E+04   -0.37580E+04 15402   0.194E+03
DAV:   2     0.108611503547E+03   -0.13883E+04   -0.13155E+04 20276   0.106E+03
DAV:   3    -0.137144262191E+03   -0.24576E+03   -0.23419E+03 23324   0.437E+02
DAV:   4    -0.156002465790E+03   -0.18858E+02   -0.18422E+02 24576   0.147E+02
DAV:   5    -0.156766032813E+03   -0.76357E+00   -0.73690E+00 23072   0.267E+01
DAV:   6    -0.156817665507E+03   -0.51633E-01   -0.50062E-01 23936   0.692E+00    0.498E+01
DAV:   7    -0.981512152658E+02    0.58666E+02   -0.49685E+01 21800   0.148E+02    0.236E+01
DAV:   8    -0.976755392040E+02    0.47568E+00   -0.15312E+01 23544   0.804E+01    0.209E+01
DAV:   9    -0.974701602835E+02    0.20538E+00   -0.27465E+00 23816   0.631E+01    0.173E+01
DAV:  10    -0.981938022109E+02   -0.72364E+00   -0.24622E+00 24632   0.528E+01    0.136E+01
DAV:  11    -0.972763742422E+02    0.91743E+00   -0.13852E+00 23848   0.473E+01    0.430E+00
DAV:  12    -0.972217491569E+02    0.54625E-01   -0.24736E-01 23648   0.865E+00    0.134E+00
DAV:  13    -0.972102220008E+02    0.11527E-01   -0.80196E-02 24040   0.391E+00    0.741E-01
DAV:  14    -0.972136059873E+02   -0.33840E-02   -0.12529E-02 22456   0.168E+00    0.387E-01
DAV:  15    -0.972140537011E+02   -0.44771E-03   -0.53267E-03 23752   0.144E+00    0.214E-01
DAV:  16    -0.972143684874E+02   -0.31479E-03   -0.11309E-03 23024   0.529E-01    0.984E-02
DAV:  17    -0.972145808392E+02   -0.21235E-03   -0.30430E-04 22736   0.132E-01    0.729E-02
DAV:  18    -0.972146674731E+02   -0.86634E-04   -0.25279E-04 21608   0.268E-01    0.401E-02
DAV:  19    -0.972146664724E+02    0.10007E-05   -0.45387E-05 18968   0.772E-02    0.298E-02
DAV:  20    -0.972146615638E+02    0.49086E-05   -0.52029E-06 12072   0.101E-01    0.130E-02
DAV:  21    -0.972146635300E+02   -0.19662E-05   -0.15962E-05 15158   0.428E-02
   1 F= -.97214664E+02 E0= -.97214664E+02  d E =-.181710E-60  mag=     1.9999

Na2Cr3O9, as DFT relaxed it:
P21/m; a 7.727, b 5.758, c 8.301, α 90.0, β 111.4, γ 90.0
Na 2e 0.160 0.250 0.091
Na 2e 0.796 0.250 0.249
Cr 2d 0.500 0.500 0.500
Cr 2e 0.515 0.750 0.170
Cr 2e 0.073 0.750 0.312
O 4f 0.577 0.516 0.303
O 4f 0.001 0.522 0.192
O 2e 0.318 0.750 0.403
O 2e 0.354 0.250 0.401
O 2e 0.296 0.750 0.058
O 2e 0.627 0.750 0.043
O 2e 0.993 0.750 0.463
Na has 6 O at 2.30–2.59 Å; Cr has 4 or 6 O at 1.59–1.97 Å, not counting any longer bonds.

The relaxation of Na2Cr3O9 on the coarser k-mesh, printed by the script:
step   energy/eV  volume/Å³  force/(eV/Å)  pressure/GPa  cycles
   1  -271.84897    364.402        0.6447        -3.196      32
   2  -271.92873    357.153        0.6505        -2.615      12
   3   -272.0511     347.68        0.3528        -0.947      14
   4   -272.0707    343.274         0.043         0.124      14
   5  -272.07337    343.842        0.0351         0.088      13

VASP's OSZICAR for Na2Cr3O9, on the final 6×5×5 k-mesh:
       N       E                     dE             d eps       ncg     rms          rms(c)
DAV:   1     0.640096922139E+04    0.64010E+04   -0.99939E+04 32488   0.224E+03
DAV:   2     0.116924399507E+04   -0.52317E+04   -0.49992E+04 39996   0.113E+03
DAV:   3    -0.980779004472E+02   -0.12673E+04   -0.11611E+04 54272   0.640E+02
DAV:   4    -0.394943107318E+03   -0.29687E+03   -0.27500E+03 59616   0.401E+02
DAV:   5    -0.435610900956E+03   -0.40668E+02   -0.39636E+02 59152   0.175E+02
DAV:   6    -0.440078157350E+03   -0.44673E+01   -0.43677E+01 59912   0.398E+01    0.867E+01
DAV:   7    -0.271167374870E+03    0.16891E+03   -0.97975E+01 55784   0.157E+02    0.406E+01
DAV:   8    -0.274858793208E+03   -0.36914E+01   -0.56607E+01 58392   0.840E+01    0.403E+01
DAV:   9    -0.276003106759E+03   -0.11443E+01   -0.52148E+00 54448   0.202E+01    0.409E+01
DAV:  10    -0.272992322742E+03    0.30108E+01   -0.88345E-01 57880   0.239E+01    0.444E+01
DAV:  11    -0.272404560489E+03    0.58776E+00   -0.63638E+00 58728   0.246E+01    0.193E+01
DAV:  12    -0.275269756721E+03   -0.28652E+01   -0.98242E+00 57360   0.396E+01    0.372E+01
DAV:  13    -0.272327562114E+03    0.29422E+01   -0.68076E+00 57720   0.241E+01    0.175E+01
DAV:  14    -0.272378676398E+03   -0.51114E-01   -0.17224E+00 56968   0.160E+01    0.133E+01
DAV:  15    -0.272056318232E+03    0.32236E+00   -0.69473E-01 59960   0.987E+00    0.773E+00
DAV:  16    -0.272234067294E+03   -0.17775E+00   -0.13252E-01 59312   0.508E+00    0.830E+00
DAV:  17    -0.272069703034E+03    0.16436E+00   -0.45437E-01 58112   0.941E+00    0.836E-01
DAV:  18    -0.272077308621E+03   -0.76056E-02   -0.79345E-02 59608   0.184E+00    0.492E-01
DAV:  19    -0.272078302901E+03   -0.99428E-03   -0.35705E-03 60240   0.585E-01    0.526E-01
DAV:  20    -0.272079537885E+03   -0.12350E-02   -0.11320E-03 59656   0.320E-01    0.308E-01
DAV:  21    -0.272079211340E+03    0.32654E-03   -0.14629E-03 58592   0.420E-01    0.629E-02
DAV:  22    -0.272079255335E+03   -0.43995E-04   -0.39028E-04 57344   0.176E-01    0.571E-02
DAV:  23    -0.272079225469E+03    0.29866E-04   -0.39704E-05 34120   0.141E-01    0.529E-02
DAV:  24    -0.272079245912E+03   -0.20442E-04   -0.80192E-05 36656   0.563E-02    0.514E-02
DAV:  25    -0.272079242847E+03    0.30649E-05   -0.44195E-06 19136   0.588E-02
   1 F= -.27207924E+03 E0= -.27206933E+03  d E =-.198330E-01  mag=     3.9998

Li2Cr3O10, as DFT relaxed it:
P21/c; a 5.663, b 18.765, c 9.479, α 90.0, β 125.1, γ 90.0
Li 4e 0.779 0.667 0.019
Li 4e 0.651 0.419 0.018
Cr 4e 0.806 0.102 0.932
Cr 4e 0.164 0.749 0.910
Cr 4e 0.103 0.967 0.724
O 4e 0.255 0.953 0.946
O 4e 0.676 0.186 0.923
O 4e 0.863 0.893 0.985
O 4e 0.604 0.314 0.034
O 4e 0.695 0.432 0.824
O 4e 0.878 0.719 0.885
O 4e 0.215 0.430 0.891
O 4e 0.084 0.788 0.737
O 4e 0.357 0.571 0.758
O 4e 0.927 0.551 0.815
Li has 4 or 5 O at 1.93–2.16 Å; Cr has 4 O at 1.56–1.78 Å.

The relaxation of Li2Cr3O10 on the coarser k-mesh, printed by the script:
step   energy/eV  volume/Å³  force/(eV/Å)  pressure/GPa  cycles
   1   -570.4204    834.271        0.9441        -3.668      16
   2  -570.56753    817.685        0.9342        -3.405      15
   3  -570.86043    804.274        0.8622        -3.048      14
   4  -571.11848     792.81        0.8041        -2.728      14
   5  -571.34533    788.025        0.7502        -2.419      13
   6  -571.50207    782.688        0.6523        -2.084      13
   7  -571.65833    779.851         0.552        -1.855      13
   8  -571.80212    776.292        0.4461        -1.515      13
   9  -571.97149    774.652        0.3656        -1.222      13
  10  -572.11505     771.81        0.4245        -0.929      13
  11  -572.26249    769.184        0.4342        -0.599      13
  12  -572.40097    766.268        0.4703        -0.253      13
  13    -572.528    762.674        0.5322          0.12      13
  14  -572.64758    758.299        0.6653         0.497      14
  15  -572.77277     755.26        0.8184          0.95      13
  16  -572.87457    750.986        0.8526         1.277      14
  17  -572.96037    747.879        0.9324         1.691      13
  18  -573.05244     745.85        0.8695         1.731      13
  19  -573.12527    743.358        0.8399         2.255      14
  20  -573.19592    742.381        0.7786         1.712      17
  21  -573.28039    741.112        0.5827         1.872      13
  22  -573.34864     745.22        0.6899         0.885      13
  23  -573.42114    751.639        1.0025         1.153      13
  24  -573.50475    755.238        0.3218         0.502      14
  25  -573.59993    766.183        0.5321        -0.358      15
  26  -573.63122    774.506         0.535         0.163      13
  27  -573.74383    780.877        0.4659        -0.297      13
  28  -573.78461    775.944        0.4421        -0.464      14
  29  -573.83465    776.912        0.3681        -0.562      13
  30  -573.84659    773.712        0.3117        -0.246      14
  31  -573.86951    770.924        0.2229        -0.276      13
  32  -573.87732    773.367        0.2414        -0.404      14
  33  -573.88741    772.787        0.1649        -0.394      14
  34  -573.89308    770.678        0.1045        -0.115      14
  35  -573.89898    769.955        0.1227        -0.156      14
  36   -573.9095     772.46        0.1976        -0.556      14
  37  -573.91884    770.893        0.1525        -0.102      13
  38  -573.92579    773.029        0.0987        -0.236      14
  39  -573.92991    773.166        0.1071        -0.178      14
  40  -573.93612    773.413        0.1302        -0.212      13
  41  -573.94617    774.562         0.135        -0.074      16
  42  -573.94836    774.562        0.1346        -0.114      15
  43  -573.94693    790.153        0.1383        -0.577      20
  44  -573.98147    784.739          0.08        -0.281      13
  45  -574.01954    793.775        0.1984        -0.479      14
  46  -574.06384    801.665        0.3615        -0.731      14
  47  -574.09378     810.72        0.4932        -0.987      14
  48   -574.1369    812.291        0.4027        -0.498      14
  49  -574.19424    811.949        0.4784        -0.652      13
  50   -574.2393    814.775          0.23        -0.212      13
  51  -574.26739     816.92        0.3389        -0.202      14
  52  -574.26658     816.92        0.3388        -0.246      13
  53  -574.25373    800.684        0.3149         0.202      14
  54  -574.30647    814.367        0.0441        -0.097      15
  55  -574.30973    816.547        0.0562        -0.064      14
  56  -574.31275    820.128        0.0454        -0.092      14
  57  -574.31377    820.112        0.0447         -0.09      13
  58    -574.315    821.112        0.0191        -0.097      13
  59   -574.3135    823.955        0.0173        -0.188      14

VASP's OSZICAR for Li2Cr3O10, on the final 4×3×2 k-mesh:
       N       E                     dE             d eps       ncg     rms          rms(c)
DAV:   1    -0.576199959196E+03   -0.57620E+03   -0.93128E+00 14550   0.369E+01    0.122E+01
DAV:   2    -0.581379792411E+03   -0.51798E+01   -0.10351E+01 14910   0.676E+01    0.263E+01
DAV:   3    -0.574270181329E+03    0.71096E+01   -0.38578E+00 13950   0.499E+01    0.225E+00
DAV:   4    -0.574306767492E+03   -0.36586E-01   -0.77470E-01 15255   0.514E+00    0.139E+00
DAV:   5    -0.574324917950E+03   -0.18150E-01   -0.66626E-02 15150   0.365E+00    0.110E+00
DAV:   6    -0.574316138059E+03    0.87799E-02   -0.13305E-02 14610   0.266E+00    0.517E-01
DAV:   7    -0.574315066844E+03    0.10712E-02   -0.51669E-03 15000   0.127E+00    0.283E-01
DAV:   8    -0.574315223646E+03   -0.15680E-03   -0.11499E-03 14895   0.343E-01    0.256E-01
DAV:   9    -0.574315186419E+03    0.37228E-04   -0.18000E-04 11670   0.254E-01    0.218E-01
DAV:  10    -0.574315107535E+03    0.78883E-04   -0.96021E-05  8640   0.137E-01    0.146E-01
DAV:  11    -0.574315078975E+03    0.28561E-04   -0.23484E-04 12825   0.104E-01    0.743E-02
DAV:  12    -0.574315083856E+03   -0.48814E-05   -0.17930E-05  6135   0.829E-02
   1 F= -.57431508E+03 E0= -.57431508E+03  d E =-.362780E-23

Cr2CuO7, as DFT relaxed it:
C2/c; a 8.404, b 5.078, c 13.927, α 90.0, β 97.5, γ 90.0
Cr 8f 0.450 0.729 0.626
Cu 4d 0.250 0.250 0.500
O 8f 0.917 0.937 0.579
O 8f 0.596 0.873 0.580
O 8f 0.293 0.907 0.603
O 4e 0.500 0.695 0.750
Cr has 4 O at 1.59–1.73 Å; Cu has 6 O at 1.92–2.26 Å.

The relaxation of Cr2CuO7 on the coarser k-mesh, printed by the script:
step   energy/eV  volume/Å³  force/(eV/Å)  pressure/GPa  cycles
   1   -198.5574    311.666        0.5546        -2.259      27
   2  -198.60012    305.461        0.5503        -1.947      17
   3  -198.66673    298.672        0.2795        -1.048      16
   4  -198.67432    292.894        0.1183         0.412      15
   5  -198.68205    294.745        0.0426        -0.015      15
   6   -198.6824    294.667        0.0066         0.008      17

VASP's OSZICAR for Cr2CuO7, on the final 5×5×2 k-mesh:
       N       E                     dE             d eps       ncg     rms          rms(c)
DAV:   1     0.403902497654E+04    0.40390E+04   -0.77637E+04  8464   0.207E+03
DAV:   2     0.718929247703E+03   -0.33201E+04   -0.31811E+04 11032   0.112E+03
DAV:   3    -0.131705719891E+03   -0.85063E+03   -0.78963E+03 14632   0.620E+02
DAV:   4    -0.300975168944E+03   -0.16927E+03   -0.15900E+03 15216   0.337E+02
DAV:   5    -0.324260598532E+03   -0.23285E+02   -0.22548E+02 15256   0.115E+02
DAV:   6    -0.327612014012E+03   -0.33514E+01   -0.32574E+01 15136   0.437E+01    0.802E+01
DAV:   7    -0.196163654256E+03    0.13145E+03   -0.10361E+02 14064   0.181E+02    0.406E+01
DAV:   8    -0.199158927236E+03   -0.29953E+01   -0.40521E+01 14920   0.764E+01    0.400E+01
DAV:   9    -0.204959417366E+03   -0.58005E+01   -0.79235E+00 15152   0.439E+01    0.468E+01
DAV:  10    -0.205284793803E+03   -0.32538E+00   -0.93801E-01 15032   0.107E+01    0.460E+01
DAV:  11    -0.207726421733E+03   -0.24416E+01   -0.29999E+00 13960   0.190E+01    0.357E+01
DAV:  12    -0.199633843589E+03    0.80926E+01   -0.28275E+00 13328   0.702E+01    0.146E+01
DAV:  13    -0.199308855086E+03    0.32499E+00   -0.15939E+00 14968   0.134E+01    0.122E+01
DAV:  14    -0.199107912488E+03    0.20094E+00   -0.21670E-01 14680   0.675E+00    0.877E+00
DAV:  15    -0.198781568082E+03    0.32634E+00   -0.17018E-01 14424   0.116E+01    0.623E+00
DAV:  16    -0.198690774005E+03    0.90794E-01   -0.17398E-01 14576   0.816E+00    0.254E+00
DAV:  17    -0.198684267917E+03    0.65061E-02   -0.36829E-02 15192   0.238E+00    0.138E+00
DAV:  18    -0.198684041616E+03    0.22630E-03   -0.70273E-03 15232   0.104E+00    0.107E+00
DAV:  19    -0.198682854876E+03    0.11867E-02   -0.22664E-03 14600   0.670E-01    0.805E-01
DAV:  20    -0.198682312614E+03    0.54226E-03   -0.79864E-04 13928   0.282E-01    0.513E-01
DAV:  21    -0.198681631843E+03    0.68077E-03   -0.65721E-04 14680   0.589E-01    0.252E-01
DAV:  22    -0.198681514187E+03    0.11766E-03   -0.30621E-04 14328   0.175E-01    0.870E-02
DAV:  23    -0.198681486378E+03    0.27809E-04   -0.29050E-05  9120   0.102E-01    0.441E-02
DAV:  24    -0.198681479579E+03    0.67992E-05   -0.15183E-05  5976   0.443E-02    0.311E-02
DAV:  25    -0.198681464432E+03    0.15147E-04   -0.46871E-06  4832   0.505E-02    0.104E-02
DAV:  26    -0.198681461795E+03    0.26365E-05   -0.72795E-06  4736   0.340E-02
   1 F= -.19868146E+03 E0= -.19868146E+03  d E =-.643006E-25  mag=     1.9998

Cr3CuO8, as DFT relaxed it:
C2/m; a 8.085, b 5.494, c 6.179, α 90.0, β 92.3, γ 90.0
Cr 2a 0.000 0.000 0.000
Cr 4i 0.357 0.000 0.760
Cu 2c 0.000 0.000 0.500
O 4i 0.758 0.000 0.459
O 4i 0.764 0.000 0.033
O 8j 0.475 0.256 0.767
Cr has 4 or 6 O at 1.61–1.97 Å, not counting any longer bonds; Cu has 6 O at 1.96–2.14 Å.

The relaxation of Cr3CuO8 on the coarser k-mesh, printed by the script:
step   energy/eV  volume/Å³  force/(eV/Å)  pressure/GPa  cycles
   1  -127.95415    144.848        0.3656        -2.591      27
   2  -127.99848    141.957        0.3795        -2.027      14
   3  -128.04068    138.667        0.2412        -0.939      14
   4  -128.05051    136.307        0.0612         0.432      13
   5  -128.05125    137.119        0.0102         0.052      13

VASP's OSZICAR for Cr3CuO8, on the final 5×5×4 k-mesh:
       N       E                     dE             d eps       ncg     rms          rms(c)
DAV:   1     0.248535150657E+04    0.24854E+04   -0.50342E+04 10528   0.229E+03
DAV:   2     0.328884749885E+03   -0.21565E+04   -0.20752E+04 12360   0.114E+03
DAV:   3    -0.131259530960E+03   -0.46014E+03   -0.42574E+03 16624   0.564E+02
DAV:   4    -0.198057898290E+03   -0.66798E+02   -0.63645E+02 17784   0.253E+02
DAV:   5    -0.204262348839E+03   -0.62045E+01   -0.59846E+01 17216   0.707E+01
DAV:   6    -0.204942327806E+03   -0.67998E+00   -0.65561E+00 17592   0.262E+01    0.571E+01
DAV:   7    -0.129883001211E+03    0.75059E+02   -0.65815E+01 15976   0.163E+02    0.344E+01
DAV:   8    -0.131974221907E+03   -0.20912E+01   -0.81954E+01 17616   0.868E+01    0.446E+01
DAV:   9    -0.130421222788E+03    0.15530E+01   -0.80820E+00 16784   0.528E+01    0.312E+01
DAV:  10    -0.128297952379E+03    0.21233E+01   -0.37313E+00 12888   0.599E+01    0.197E+01
DAV:  11    -0.128270269127E+03    0.27683E-01   -0.74883E+00 17264   0.488E+01    0.136E+01
DAV:  12    -0.128028603857E+03    0.24167E+00   -0.14300E+00 16440   0.283E+01    0.554E+00
DAV:  13    -0.128026201332E+03    0.24025E-02   -0.81052E-01 17312   0.966E+00    0.339E+00
DAV:  14    -0.128046937070E+03   -0.20736E-01   -0.86923E-02 16008   0.637E+00    0.188E+00
DAV:  15    -0.128055414446E+03   -0.84774E-02   -0.21028E-02 17680   0.181E+00    0.102E+00
DAV:  16    -0.128055564530E+03   -0.15008E-03   -0.93573E-03 17368   0.118E+00    0.571E-01
DAV:  17    -0.128053553785E+03    0.20107E-02   -0.14051E-02 16880   0.179E+00    0.238E-01
DAV:  18    -0.128053562777E+03   -0.89913E-05   -0.17608E-03 17640   0.551E-01    0.124E-01
DAV:  19    -0.128053588664E+03   -0.25887E-04   -0.61719E-04 17336   0.355E-01    0.881E-02
DAV:  20    -0.128053602405E+03   -0.13742E-04   -0.65555E-05 13176   0.118E-01    0.559E-02
DAV:  21    -0.128053604068E+03   -0.16628E-05   -0.39851E-05 10872   0.920E-02    0.332E-02
DAV:  22    -0.128053611600E+03   -0.75316E-05   -0.46465E-05  8720   0.722E-02    0.117E-02
DAV:  23    -0.128053613806E+03   -0.22064E-05   -0.12806E-05  6952   0.492E-02
   1 F= -.12805361E+03 E0= -.12805361E+03  d E =-.116907E-15  mag=     2.9999

CrO2, as DFT relaxed it:
P42/mnm; a 4.392, b 4.392, c 2.910, α 90.0, β 90.0, γ 90.0
Cr 2b 0.000 0.000 0.500
O 4f 0.197 0.197 0.000
Cr has 6 O at 1.88–1.90 Å.

The relaxation of CrO2 on the coarser k-mesh, printed by the script:
step  energy/eV  volume/Å³  force/(eV/Å)  pressure/GPa  cycles
   1  -69.54626     56.649        0.0017        -2.257      20
   2  -69.55044     56.131        0.0031         0.035      12

VASP's OSZICAR for CrO2, on the final 11×8×8 k-mesh:
       N       E                     dE             d eps       ncg     rms          rms(c)
DAV:   1     0.904352901165E+03    0.90435E+03   -0.31812E+04 21640   0.225E+03
DAV:   2    -0.629180033866E+01   -0.91064E+03   -0.84141E+03 22504   0.107E+03
DAV:   3    -0.107431330295E+03   -0.10114E+03   -0.96073E+02 28320   0.374E+02
DAV:   4    -0.111060517589E+03   -0.36292E+01   -0.35512E+01 27848   0.713E+01
DAV:   5    -0.111149608060E+03   -0.89090E-01   -0.88353E-01 25576   0.108E+01
DAV:   6    -0.111155192101E+03   -0.55840E-02   -0.55676E-02 27328   0.263E+00    0.362E+01
DAV:   7    -0.716274794641E+02    0.39528E+02   -0.22968E+01 24208   0.122E+02    0.193E+01
DAV:   8    -0.705630622792E+02    0.10644E+01   -0.16121E+01 28016   0.104E+02    0.190E+01
DAV:   9    -0.696190111833E+02    0.94405E+00   -0.35367E+00 27000   0.705E+01    0.138E+01
DAV:  10    -0.700093134703E+02   -0.39030E+00   -0.10343E+00 27680   0.368E+01    0.785E+00
DAV:  11    -0.695833265309E+02    0.42599E+00   -0.43814E-01 24944   0.271E+01    0.236E+00
DAV:  12    -0.695573761957E+02    0.25950E-01   -0.15287E-01 27456   0.104E+01    0.636E-01
DAV:  13    -0.695558526434E+02    0.15236E-02   -0.10151E-02 27152   0.179E+00    0.379E-01
DAV:  14    -0.695538251893E+02    0.20275E-02   -0.39629E-03 27240   0.230E+00    0.993E-02
DAV:  15    -0.695538684022E+02   -0.43213E-04   -0.52770E-04 26760   0.456E-01    0.352E-02
DAV:  16    -0.695538876988E+02   -0.19297E-04   -0.43954E-05 25816   0.129E-01    0.236E-02
DAV:  17    -0.695538859012E+02    0.17976E-05   -0.96658E-06 16488   0.999E-02
   1 F= -.69553886E+02 E0= -.69551331E+02  d E =-.510987E-02  mag=     3.9998
